# Phonons of F1-1 in DFT: V2Fe5Te2S8

Calculated with VASP (r²SCAN+rVV10) and phonopy.

## The displacements

| Run | Atom | Displacement (Å) | Energy above the undisplaced cell (meV) | Restoring force over displacement (eV/Å²) | Electronic steps |
| --- | --- | --- | --- | --- | --- |
| 1 | S 1 | 0.0014 −0.0150 −0.0132 | 1.84 | 9.249 | 36 |
| 2 | S 1 | −0.0014 −0.0150 0.0132 | 1.84 | 9.108 | 41 |
| 3 | S 1 | −0.0199 0.0024 −0.0000 | 2.74 | 11.770 | 36 |
| 4 | S 5 | 0.0014 −0.0150 −0.0132 | 1.55 | 7.709 | 36 |
| 5 | S 5 | −0.0014 −0.0150 0.0132 | 1.50 | 7.546 | 41 |
| 6 | S 5 | −0.0199 0.0024 −0.0000 | 1.38 | 5.801 | 36 |
| 7 | S 17 | 0.0014 −0.0150 −0.0132 | 1.81 | 9.403 | 42 |
| 8 | S 17 | −0.0014 −0.0150 0.0132 | 2.00 | 9.499 | 36 |
| 9 | S 17 | −0.0199 0.0024 −0.0000 | 2.20 | 11.531 | 41 |
| 10 | S 21 | 0.0014 −0.0150 −0.0132 | 1.73 | 8.209 | 36 |
| 11 | S 21 | −0.0014 −0.0150 0.0132 | 1.62 | 8.514 | 42 |
| 12 | S 21 | −0.0199 0.0024 −0.0000 | 1.32 | 6.410 | 42 |
| 13 | V 33 | 0.0014 −0.0150 −0.0132 | 1.96 | 8.252 | 36 |
| 14 | V 33 | −0.0014 −0.0150 0.0132 | 1.49 | 8.515 | 36 |
| 15 | V 33 | −0.0199 0.0024 −0.0000 | 1.90 | 11.456 | 40 |
| 16 | Fe 41 | 0.0014 −0.0150 −0.0132 | 0.88 | 4.439 | 41 |
| 17 | Fe 41 | −0.0014 −0.0150 0.0132 | 0.93 | 4.437 | 36 |
| 18 | Fe 41 | −0.0199 0.0024 −0.0000 | 1.33 | 5.985 | 36 |
| 19 | Fe 45 | 0.0014 −0.0150 −0.0132 | 1.10 | 6.201 | 37 |
| 20 | Fe 45 | −0.0014 −0.0150 0.0132 | 1.47 | 5.593 | 36 |
| 21 | Fe 45 | −0.0199 0.0024 −0.0000 | 2.00 | 7.776 | 42 |
| 22 | Fe 53 | 0.0014 −0.0150 −0.0132 | 1.69 | 9.598 | 36 |
| 23 | Fe 53 | −0.0014 −0.0150 0.0132 | 2.23 | 9.427 | 36 |
| 24 | Fe 53 | −0.0199 0.0024 −0.0000 | 2.53 | 12.843 | 42 |
| 25 | Te 61 | 0.0014 −0.0150 −0.0132 | 1.53 | 7.679 | 36 |
| 26 | Te 61 | −0.0014 −0.0150 0.0132 | 1.52 | 7.402 | 42 |
| 27 | Te 61 | −0.0199 0.0024 −0.0000 | 1.73 | 7.683 | 42 |
| 28 | S 1 | −0.0014 0.0150 0.0132 | 1.90 | 9.052 | 36 |
| 29 | S 1 | 0.0014 0.0150 −0.0132 | 1.86 | 9.183 | 37 |
| 30 | S 1 | 0.0199 −0.0024 0.0000 | 2.10 | 11.983 | 36 |
| 31 | S 5 | −0.0014 0.0150 0.0132 | 1.53 | 7.553 | 42 |
| 32 | S 5 | 0.0014 0.0150 −0.0132 | 1.56 | 7.708 | 35 |
| 33 | S 5 | 0.0199 −0.0024 0.0000 | 1.01 | 5.783 | 37 |
| 34 | S 17 | −0.0014 0.0150 0.0132 | 1.97 | 9.499 | 41 |
| 35 | S 17 | 0.0014 0.0150 −0.0132 | 1.81 | 9.401 | 42 |
| 36 | S 17 | 0.0199 −0.0024 0.0000 | 2.38 | 11.253 | 37 |
| 37 | S 21 | −0.0014 0.0150 0.0132 | 1.65 | 8.530 | 41 |
| 38 | S 21 | 0.0014 0.0150 −0.0132 | 1.73 | 8.217 | 41 |
| 39 | S 21 | 0.0199 −0.0024 0.0000 | 1.28 | 6.393 | 35 |
| 40 | V 33 | −0.0014 0.0150 0.0132 | 1.44 | 8.450 | 36 |
| 41 | V 33 | 0.0014 0.0150 −0.0132 | 1.94 | 8.295 | 36 |
| 42 | V 33 | 0.0199 −0.0024 0.0000 | 2.74 | 11.476 | 37 |
| 43 | Fe 45 | −0.0014 0.0150 0.0132 | 1.45 | 6.096 | 36 |
| 44 | Fe 45 | 0.0014 0.0150 −0.0132 | 1.02 | 6.675 | 42 |
| 45 | Fe 45 | 0.0199 −0.0024 0.0000 | 1.18 | 7.965 | 36 |
| 46 | Fe 53 | −0.0014 0.0150 0.0132 | 2.15 | 9.326 | 42 |
| 47 | Fe 53 | 0.0014 0.0150 −0.0132 | 1.68 | 9.534 | 36 |
| 48 | Fe 53 | 0.0199 −0.0024 0.0000 | 2.60 | 12.829 | 41 |
| 49 | Te 61 | −0.0014 0.0150 0.0132 | 1.52 | 7.395 | 42 |
| 50 | Te 61 | 0.0014 0.0150 −0.0132 | 1.53 | 7.676 | 37 |
| 51 | Te 61 | 0.0199 −0.0024 0.0000 | 1.36 | 7.607 | 36 |
| 52 | Fe 41 | −0.0014 0.0150 0.0132 | 0.90 | 4.421 | 35 |
| 53 | Fe 41 | 0.0014 0.0150 −0.0132 | 0.90 | 4.395 | 36 |
| 54 | Fe 41 | 0.0199 −0.0024 0.0000 | 1.26 | 5.953 | 43 |

## The run that the report quotes

```
DAV:  36    -0.926130954722E+03   -0.56049E-05   -0.13606E-05 17616   0.499E-02    0.187E-02
DAV:  37    -0.926130958868E+03   -0.41461E-05   -0.10024E-05 15776   0.442E-02    0.136E-02
DAV:  38    -0.926130962416E+03   -0.35481E-05   -0.15987E-05 18176   0.341E-02    0.112E-02
DAV:  39    -0.926130966920E+03   -0.45033E-05   -0.13541E-05 17088   0.337E-02    0.926E-03
DAV:  40    -0.926130970789E+03   -0.38690E-05   -0.59287E-06 13768   0.304E-02    0.686E-03
DAV:  41    -0.926130973225E+03   -0.24364E-05   -0.17489E-05 17184   0.229E-02    0.645E-03
DAV:  42    -0.926130973862E+03   -0.63710E-06   -0.40071E-06 13384   0.221E-02
   1 F= -.92613097E+03 E0= -.92607447E+03  d E =-.113010E+00  mag=    46.1522
```

```
  FREE ENERGIE OF THE ION-ELECTRON SYSTEM (eV)
  ---------------------------------------------------
  free  energy   TOTEN  =      -926.13097386 eV

  energy  without entropy=     -926.01796355  energy(sigma->0) =     -926.07446871
 POSITION                                       TOTAL-FORCE (eV/Angst)
 -----------------------------------------------------------------------------------
    -12.84570     -3.39115     -1.97633         0.010531      0.001376      0.000087
    -13.48268     -6.78231      4.01248         0.010651     -0.000751      0.001583
    -13.48268     -3.39115      4.01248         0.010449     -0.000341      0.001584
    -12.84570     -6.78231     -1.97633         0.011074     -0.002032     -0.000080
    -12.17884     -5.08673     -4.95807         0.008431     -0.000233     -0.000809
    -12.81581     -8.47789      1.03073         0.009341     -0.001778     -0.001367
    -12.81581     -5.08673      1.03073         0.008575     -0.000452     -0.001706
    -12.81581     -1.69558      1.03073         0.008668      0.000325     -0.002065
     -1.48913     -3.39115     -1.05170        -0.007648      0.000242      0.001657
     -2.12610     -6.78231      4.93711        -0.007645      0.000474      0.001342
     -1.48913    -10.17346     -1.05170        -0.007689      0.000631      0.001791
     -1.48913     -6.78231     -1.05170        -0.008003      0.000533      0.001349
     -0.82226     -5.08673     -4.03344        -0.009571      0.000564     -0.001291
     -1.45924     -8.47789      1.95536        -0.009351      0.000055     -0.001775
     -1.45924     -5.08673      1.95536        -0.009222      0.000797     -0.001680
     -0.82226     -8.47789     -4.03344        -0.009595      0.000975     -0.001422
     -9.88184     -5.08673     -0.79636        -0.041959      0.002201      0.028642
     -9.88184     -1.69558     -0.79636        -0.006402     -0.000674     -0.006101
    -10.51882     -5.08673      5.19244        -0.006287      0.000159     -0.005307
     -9.88184     -8.47788     -0.79636        -0.006709      0.000570     -0.005648
     -9.79676     -3.39115     -3.70604        -0.028325      0.027515     -0.006562
    -10.43374     -6.78231      2.28277        -0.000951     -0.002900      0.002291
    -10.43374     -3.39115      2.28277        -0.001861      0.001074      0.003219
     -9.79676     -6.78231     -3.70604        -0.025120     -0.021052     -0.002743
     -4.42310    -10.17346      0.77540         0.005774     -0.000063      0.005898
     -4.42310     -6.78231      0.77540         0.004629      0.000350      0.005451
     -4.42310     -3.39115      0.77540         0.004543      0.000038      0.005452
     -3.78612     -6.78231     -5.21341         0.005258      0.000007      0.006000
     -3.87120     -5.08673     -2.30373         0.002989      0.000841     -0.004247
     -4.50818     -8.47788      3.68507        -0.000538      0.000938     -0.003726
     -4.50818     -5.08673      3.68507         0.000074      0.001051     -0.004326
     -3.87120     -8.47788     -2.30373        -0.000174      0.000655     -0.003827
    -11.36949     -5.08673     -2.60839        -0.046434      0.001770      0.001294
    -11.36949     -1.69558     -2.60839        -0.013280     -0.001029      0.003480
    -12.00647     -5.08673      3.38042        -0.011934      0.001300      0.003337
    -11.36949     -8.47789     -2.60839        -0.009976      0.000719      0.003079
     -2.93545    -10.17346      2.58742         0.010973      0.000126     -0.001926
     -2.93545     -6.78231      2.58742         0.011340     -0.000617     -0.002491
     -2.93545     -3.39115      2.58742         0.011148     -0.000008     -0.001903
     -2.29847     -6.78231     -3.40138         0.010640     -0.001559     -0.002287
      0.00000    -11.86904      0.00000        -0.000264      0.000357      0.000057
     -0.00000     -8.47788      0.00000        -0.000097      0.000320      0.000731
      0.00000     -5.08673      0.00000        -0.000066     -0.000410      0.000770
      0.00000     -1.69558      0.00000        -0.000139     -0.000445     -0.000057
    -11.37601     -3.39116     -0.16904         0.009281      0.009035     -0.002135
    -11.37601     -0.00000     -0.16904         0.009236      0.002980     -0.007404
    -11.37601    -10.17346     -0.16904         0.008810      0.004781     -0.009619
    -11.37601     -6.78231     -0.16904         0.009280     -0.002170     -0.000085
     -2.92893    -11.86904      0.14808        -0.011617     -0.003075      0.003877
     -2.92893     -8.47788      0.14808        -0.011762     -0.003958      0.005218
     -2.92893     -5.08673      0.14808        -0.011738     -0.003396      0.004521
     -2.92893     -1.69558      0.14808        -0.011661     -0.004450      0.006065
     -8.62315     -5.08438     -2.66936         0.252738     -0.018669     -0.031035
     -9.24026     -8.47789      3.31948        -0.002853      0.002911     -0.008565
     -9.24026     -5.08673      3.31948        -0.001334     -0.002786     -0.008922
     -8.60329     -8.47789     -2.66933        -0.002877     -0.001391     -0.009941
     -5.06468     -3.39115     -3.34044        -0.003718     -0.002856      0.011615
     -5.70165     -6.78231      2.64836         0.003445     -0.000197      0.010301
     -5.70165     -3.39115      2.64836         0.003258     -0.000243      0.010660
     -5.06468     -6.78231     -3.34044        -0.004705      0.003067      0.012558
     -6.96437     -3.39115     -1.59175        -0.032804     -0.026526     -0.017652
     -7.60134     -6.78231      4.39706         0.000613     -0.000178     -0.001063
     -6.96437    -10.17346     -1.59175         0.001493     -0.000367     -0.000365
     -6.96437     -6.78231     -1.59175        -0.037846      0.032094     -0.021459
     -6.70360     -5.08673     -4.41802        -0.041036      0.002613      0.035742
     -7.34057     -8.47789      1.57079         0.000311      0.001899     -0.000097
     -7.34057     -5.08673      1.57079        -0.000856      0.000510      0.001577
     -7.34057     -1.69558      1.57079         0.000497     -0.001246      0.000463
 -----------------------------------------------------------------------------------
    total drift:                               -0.002085     -0.000086      0.000323
```

## Frequencies at the wave vectors that the supercell holds, in THz

(0.250, 0.500, 0.000): 2.02 2.27 2.39 2.87 2.91 3.07 3.11 3.34 3.35 3.60 3.69 3.79 3.98 4.15 4.27 4.40 4.49 4.52 5.00 5.11 5.22 5.47 5.65 6.23 6.33 6.42 6.61 6.75 6.87 7.30 7.40 7.60 7.67 8.24 8.29 8.57 8.62 8.72 8.85 9.01 9.12 9.25 9.29 9.45 9.63 10.15 10.18 10.55 10.66 10.77 10.99

(0.500, 0.000, 0.000): 2.89 2.92 2.97 2.98 3.26 3.65 3.74 3.75 3.82 3.93 3.96 4.17 4.23 4.38 4.50 5.08 5.15 5.23 5.36 5.37 5.48 5.62 5.90 5.95 6.08 6.69 6.92 7.09 7.10 7.35 7.44 7.87 8.02 8.15 8.53 8.89 8.98 9.17 9.19 9.23 9.26 9.48 9.52 9.53 9.67 10.11 10.16 10.40 10.51 10.53 10.67
